# The filling of voids for S3: AlAsXeO5

Its self-consistent runs, the preliminary ones and those for corrections included. Energies and band edges depend on the cutoff and k-points, and different programs and functionals share no zero
| Program | Functional | Cutoff (eV) | Cell | Å³/atom | k-points | Energy (eV) | Pressure (GPa) | Largest force (eV/Å) |
| --- | --- | --- | --- | --- | --- | --- | --- | --- |
| VASP | r2scan+rvv10 (spin) | 500 | Al2As2Xe2O10Li2 | 18.281 | 6 | −186.36768 |  | 0.8192 |
| VASP | r2scan+rvv10 | 600 | Al2As2Xe2O10Li2 | 18.090 | 6 | −186.49319 | −0.001 | 0.0058 |
| VASP | r2scan+rvv10 | 600 | Al2As2Xe2O10Li2 | 18.106 | 23 | −186.49371 | −0.014 | 0.0060 |
| VASP | r2scan+rvv10 (spin) | 500 | O8 | 12.975 | 12 | −45.84282 |  | 0.6843 |
| VASP | r2scan+rvv10 (spin) | 600 | O8 | 16.455 | 12 | −46.56322 | 0.073 | 0.0369 |
| VASP | r2scan+rvv10 (spin) | 600 | O8 | 16.382 | 9 | −46.56355 | 0.006 | 0.0039 |
| VASP | r2scan+rvv10 | 500 | O8 | 16.382 | 9 | −40.87446 |  | 0.2180 |
| VASP | r2scan+rvv10 (spin) | 500 | O8 | 16.382 | 9 | −46.54379 |  | 0.1064 |
| VASP | r2scan+rvv10 (spin) | 500 | O8 | 16.382 | 9 | −46.54180 |  | 0.0977 |
| VASP | r2scan+rvv10 (spin) | 500 | O16 | 16.382 | 9 | −93.07049 |  | 0.0945 |
| VASP | r2scan+rvv10 (spin) | 500 | O16 | 16.382 | 10 | −93.08611 |  | 0.0902 |
| VASP | r2scan+rvv10 (spin) | 600 | O8 | 16.382 | 26 | −46.56329 | −0.103 | 0.0045 |
| VASP | r2scan+rvv10 (spin) | 500 | O8 | 12.975 | 24 | −45.84319 |  | 0.6848 |
| VASP | r2scan+rvv10 (spin) | 500 | O8 | 12.975 | 24 | −46.15198 |  | 0.6853 |
| VASP | r2scan+rvv10 (spin) | 500 | O16 | 12.975 | 22 | −92.15458 |  | 0.7489 |
| VASP | r2scan+rvv10 (spin) | 500 | Xe4 | 72.610 | 8 | −93.58586 |  | 0.0000 |
| VASP | r2scan+rvv10 | 600 | Xe4 | 57.810 | 4 | −93.69033 | −0.002 | 0.0000 |
| VASP | r2scan+rvv10 | 600 | Xe4 | 57.743 | 8 | −93.69119 | −0.000 | 0.0000 |
| VASP | r2scan+rvv10 | 600 | Xe4 | 57.743 | 16 | −93.69341 | −0.006 | 0.0000 |
| VASP | r2scan+rvv10 (spin) | 500 | Al4O6 | 8.514 | 13 | −95.09788 |  | 0.0294 |
| VASP | r2scan+rvv10 | 600 | Al4O6 | 8.441 | 10 | −95.10422 | 0.030 | 0.0027 |
| VASP | r2scan+rvv10 | 600 | Al4O6 | 8.441 | 32 | −95.10554 | 0.064 | 0.0028 |
| VASP | r2scan+rvv10 (spin) | 500 | Al1As1O4 | 8.993 | 24 | −57.46980 |  | 0.1347 |
| VASP | r2scan+rvv10 | 600 | Al1As1O4 | 8.895 | 16 | −57.47299 | 0.060 | 0.0092 |
| VASP | r2scan+rvv10 | 600 | Al1As1O4 | 8.895 | 72 | −57.47618 | 0.079 | 0.0066 |
| VASP | r2scan+rvv10 (spin) | 500 | Li6As2O8 | 10.332 | 12 | −132.84992 |  | 0.0724 |
| VASP | r2scan+rvv10 | 600 | Li6As2O8 | 10.284 | 10 | −132.88413 | −0.000 | 0.0179 |
| VASP | r2scan+rvv10 | 600 | Li6As2O8 | 10.284 | 30 | −132.88439 | −0.130 | 0.0178 |
| VASP | r2scan+rvv10 (spin) | 500 | Al3As3O12 | 13.864 | 7 | −171.60221 |  | 0.0363 |
| VASP | r2scan+rvv10 | 600 | Al3As3O12 | 13.292 | 7 | −171.64884 | −0.010 | 0.0197 |
| VASP | r2scan+rvv10 | 600 | Al3As3O12 | 13.292 | 17 | −171.64887 | 0.006 | 0.0193 |
| VASP | r2scan+rvv10 | 600 | Al2As2Xe2O10Li2 | 18.106 | 14 | −186.49368 | −0.038 | 0.0054 |
